# Carrier masses: Sr5Ge2Cl2, polymorph S9

The nominal charges in Sr5Ge2Cl2 are Sr +2, Ge -4 and Cl -1.

Band edges (VASP, r²SCAN without spin–orbit coupling; interpolated by BoltzTraP2)
| State | Share that it stands for at 300 K | k-points | Valence top (eV) | Conduction bottom (eV) | Gap (eV) | Fit's miss at held-out points (meV) |
| --- | --- | --- | --- | --- | --- | --- |
| S9 | 1.00 | 113 | 4.192 | 4.726 | 0.534 | 2.2 |

Effective masses at 300 K and a net doping of 10¹⁷ per cm³, in mₑ (BoltzTraP2; the conductivity mass is the harmonic mean of three perpendicular axes; k and [u v w], a lattice direction within 8°, refer to the cell that was run, which may be oblique and unlike the conventional one, and directions in round brackets are Cartesian in its frame; ± is the largest change with a tenth of the k-points left out)
| State | Carriers | Edge's character in the run that relaxed the cell | Edge at k | Valleys there, with spin | Band's width (eV) | Conductivity mass | Lightest | Heaviest | Density-of-states mass |
| --- | --- | --- | --- | --- | --- | --- | --- | --- | --- |
| S9 | holes | Ge p 58%, Sr d 33% | (0, 0, 0.5) | 2 | 0.31 | 0.719 ± 0.002 | 0.29 along [1 0 0] | 12 along [1 0 2] | 0.92 |
| S9 | electrons | Sr s 31%, Sr d 28%, Ge s 22% | (0, 0, 0) | 2 | 0.68 | 0.317 ± 0.001 | 0.21 along [1 0 0] | 0.75 along [1 0 2] | 0.29 |

The undoped crystal, with the gap for atoms at rest widened by 0.34 eV, as the dielectric-dependent hybrid of r²SCAN widens it
| State | T (K) | Gap (eV) | N_c (per cm³) | N_v (per cm³) | Carriers of each kind (per cm³) |
| --- | --- | --- | --- | --- | --- |
| S9 | 300 | 0.88 | 3.9×10¹⁸ | 2.2×10¹⁹ | 3.9×10¹¹ |
| S9 | 600 | 0.88 | 1.6×10¹⁹ | 9.3×10¹⁹ | 8.0×10¹⁵ |
| S9 | 900 | 0.88 | 4.9×10¹⁹ | 2.4×10²⁰ | 3.8×10¹⁷ |

The doped crystal at 300 K with one time between collisions (none for a conductivity mass over 3, and no Hall factor across an axis with such a mass)
| State | Carriers | Hall factor at 10¹⁷, for a field along the lightest, middle and heaviest axes |
| --- | --- | --- |
| S9 | holes | none, none, 0.87 |
| S9 | electrons | 1.10, 1.09, 1.04 |

No mobility from the Boltzmann equation
For holes and electrons: It would need the static permittivity and the elastic constants of this cell from DFT.

Wall time and hardware
VASP, r²SCAN, the density and the bands at 113 k-points, with their fit; 54 atoms; 12190 s on 60 CPUs (Intel Xeon)
BoltzTraP2, four fits of the bands with their transport sums; 54 atoms; 39 s on 4 CPUs (AMD EPYC)
BoltzTraP2, one fit with the sums for the Hall factor; 54 atoms; 13 s on 16 CPUs (AMD EPYC)
